# Thermal expansion and heat capacity: Na4MnSiPt2Pb4CSeF36, polymorph S167

The nominal charges in Na4MnSiPt2Pb4CSeF36 are Na +1, Mn +4, Si +4, Pt +4, Pb +2, C +4, Se +4 and F -1.

The phonons here are calculated in the learned interatomic potential that was used for the structure search.

## Polymorph S167

The structure (P1, 50 atoms) was taken from DFT and relaxed again in the learned potential, since phonons need a structure at rest in the forces that are used. Its volume went from 13.964 to 14.219 Å³ per atom, a change of 1.8%, and the furthest that an atom moved within the cell was 0.199 Å. The conventional cell is then a = 9.476, b = 9.786 and c = 9.846 Å, with α = 114.7°, β = 99.2° and γ = 112.2°.

The force constants come from moving each of the 50 atoms of the primitive cell by ±0.02 Å along three axes, in a supercell of 400 atoms whose shortest repeat is 19.0 Å. On a mesh of 6×8×6 wave vectors, which avoids Γ, the frequencies reach 39.16 THz and average 9.09 THz. As interpolated, the lowest is imaginary, at 0.55i THz, and the 0.36% of the modes that are imaginary or under 0.1 THz are left out of every sum.

The softest interpolated modes were calculated again in supercells that hold their wave vectors, which are given in the conventional cell's reciprocal axes.

| q | Atoms in the supercell | Lowest mode as interpolated (THz) | Calculated directly (THz) |
| --- | --- | --- | --- |
| (−1/17, −1/17, 1/17) | 850 | 0.58i | 0.10 |
| (1/2, 0, 0) | 100 | 0.45i | 0.45i |
| (1/8, 0, −1/8) | 400 | 0.55i | 0.20 |

The harmonic modes give the following.

| T (K) | Heat capacity at a fixed cell (J/(K mol of atoms)) | Vibrational entropy (J/(K mol of atoms)) |
| --- | --- | --- |
| 50 | 6.34 | 4.78 |
| 100 | 11.24 | 10.78 |
| 150 | 14.65 | 16.02 |
| 200 | 17.08 | 20.59 |
| 250 | 18.84 | 24.60 |
| 300 | 20.10 | 28.15 |
| 350 | 21.03 | 31.33 |
| 400 | 21.72 | 34.18 |
| 450 | 22.25 | 36.77 |
| 500 | 22.66 | 39.14 |
| 600 | 23.25 | 43.33 |
| 700 | 23.63 | 46.94 |
| 800 | 23.89 | 50.11 |
| 900 | 24.08 | 52.94 |
| 1000 | 24.22 | 55.49 |

As a test, six supercells were drawn from the harmonic phonons' own distribution of displacements, with zero-point motion. This is the rms force that the harmonic constants miss in them, as a share of the whole, at the first of 100, 300 and 600 K where it passes 40%. A large share need not shift an element's mean frequency much.

| T (K) | All atoms of S167 | C | F | Na | Si | Mn | Se | Pt | Pb |
| --- | --- | --- | --- | --- | --- | --- | --- | --- | --- |
| 100 | 32% | 24% | 39% | 42% | 20% | 19% | 23% | 19% | 26% |
| 300 | 78% | 39% | 81% | 98% | 35% | 21% | 35% | 23% | 47% |

Polymorph S167's thermal expansion couldn't be calculated. To first order, warming to 300 K would strain it by 0.9% in the mean and 5.1% along one direction, and that theory is used only up to 1.7% and 3%. On the 6×8×6 mesh that gives the expansion, which can miss softer modes between its points, its lowest interpolated branch reaches 0.55i THz, and so soft a branch can make the strains from warming far too large. With the force constants interpolated between the supercell's own wave vectors, S167 has imaginary modes down to 0.70i THz, which are left out of any sum that meets them. At Γ, where nothing is interpolated, the lowest is 0.70i THz. So the structure may distort when cold, and values that hang on the lowest modes are unsure. The potential has no spins, so magnetic order, its heat capacity and its coupling to the lattice are left out. In S167 78% of the rms force at 300 K isn't harmonic, so its values at that temperature and above are rough. For Na in S167 42% of the rms force isn't harmonic at 100 K, so that element's motion is rough from there. No separate long-range electric term is added to the phonons, so the splitting of longitudinal from transverse optical modes is missing at Γ and rough near it. Values above room temperature assume that the phase survives.
